# A search for the whole electrode reaction for F1-1: Ba3Sr2PbSe6O18

Its self-consistent runs, the preliminary ones and those for corrections included. Energies and band edges depend on the cutoff and k-points, and different programs and functionals share no zero
| Program | Functional | Cutoff (eV) | Cell | Å³/atom | k-points | Energy (eV) | Pressure (GPa) | Largest force (eV/Å) |
| --- | --- | --- | --- | --- | --- | --- | --- | --- |
| VASP | r2scan+rvv10 (spin) | 500 | Ba2Se2O6 | 17.486 | 12 | −138.80840 |  | 0.0664 |
| VASP | r2scan+rvv10 | 600 | Ba2Se2O6 | 17.115 | 11 | −138.82769 | 0.032 | 0.0084 |
| VASP | r2scan+rvv10 | 600 | Ba2Se2O6 | 17.115 | 42 | −138.82790 | 0.006 | 0.0078 |
| VASP | r2scan+rvv10 (spin) | 500 | Pb2Se2O6 | 15.970 | 14 | −185.67066 |  | 0.1150 |
| VASP | r2scan+rvv10 | 600 | Pb2Se2O6 | 15.567 | 11 | −185.69575 | 0.042 | 0.0100 |
| VASP | r2scan+rvv10 | 600 | Pb2Se2O6 | 15.567 | 48 | −185.69539 | 0.017 | 0.0103 |
| VASP | r2scan+rvv10 (spin) | 500 | Sr2Se2O6 | 15.346 | 14 | −123.10687 |  | 0.1273 |
| VASP | r2scan+rvv10 | 600 | Sr2Se2O6 | 15.009 | 11 | −123.12702 | −0.009 | 0.0089 |
| VASP | r2scan+rvv10 | 600 | Sr2Se2O6 | 15.009 | 48 | −123.12686 | −0.021 | 0.0090 |
| VASP | r2scan+rvv10 (spin) | 500 | Ba1Se1 | 36.534 | 8 | −46.29501 |  | 0.0000 |
| VASP | r2scan+rvv10 | 600 | Ba1Se1 | 36.180 | 8 | −46.29848 | −0.009 | 0.0000 |
| VASP | r2scan+rvv10 | 600 | Ba1Se1 | 36.180 | 20 | −46.30319 | −0.024 | 0.0000 |
| VASP | r2scan+rvv10 (spin) | 500 | Li2O1 | 7.961 | 16 | −19.90133 |  | 0.0000 |
| VASP | r2scan+rvv10 | 600 | Li2O1 | 7.968 | 10 | −19.90801 | 0.002 | 0.0000 |
| VASP | r2scan+rvv10 | 600 | Li2O1 | 7.968 | 35 | −19.90823 | 0.003 | 0.0000 |
| VASP | r2scan+rvv10 (spin) | 500 | Li30Pb8 | 19.322 | 3 | −579.78256 |  | 0.0607 |
| VASP | r2scan+rvv10 | 600 | Li30Pb8 | 19.120 | 4 | −580.10909 | 0.016 | 0.0137 |
| VASP | r2scan+rvv10 | 600 | Li30Pb8 | 19.120 | 8 | −580.08056 | −0.078 | 0.0127 |
| VASP | r2scan+rvv10 (spin) | 500 | Li2Se1 | 17.959 | 10 | −26.54861 |  | 0.0000 |
| VASP | r2scan+rvv10 | 600 | Li2Se1 | 17.710 | 8 | −26.54874 | −0.004 | 0.0000 |
| VASP | r2scan+rvv10 | 600 | Li2Se1 | 17.710 | 20 | −26.55889 | −0.231 | 0.0000 |
| VASP | r2scan+rvv10 (spin) | 500 | Sr1Se1 | 30.951 | 8 | −38.47748 |  | 0.0000 |
| VASP | r2scan+rvv10 | 600 | Sr1Se1 | 30.488 | 8 | −38.48021 | −0.004 | 0.0000 |
| VASP | r2scan+rvv10 | 600 | Sr1Se1 | 30.488 | 20 | −38.48820 | −0.051 | 0.0000 |
